# Thermal expansion and heat capacity: CrGaPRu3O9, polymorph S32

The nominal charges in CrGaPRu3O9 are Cr +3, Ga +3, P +3, Ru +3 and O -2.

Thermal expansion and heat capacity of polymorph S32, from harmonic phonons in the learned potential
| At 300 K | Value | Error bar | The bar covers |
| --- | --- | --- | --- |
| Volume expansion, first order (10⁻⁶/K) | 17.5 | ±0.7 | supercell, mesh and strain; the two theories |
| Volume expansion, quasi-harmonic over volume (10⁻⁶/K) | 17.0 | ±0.5 | the two theories; the fit's range |
| Grüneisen parameter, αBV/Cv | 1.23 | ±0.04 | supercell, mesh and strain; the two theories |
| Cp (J/(K mol of atoms)) | 17.30 | ±0.01 | supercell, mesh and strain; the expansion's bar |
| Vibrational entropy (J/(K mol of atoms)) | 14.26 | ±0.01 | supercell, mesh and strain |
| Static bulk modulus (GPa) | 201.9 | ±0.5 | supercell, mesh and strain |
| Bulk modulus, quasi-harmonic over volume (GPa) | 193.8 | ±0.3 | the fit's range |
| Cp (J/(g K)) | 0.433 | ±0.001 | supercell, mesh and strain; the expansion's bar |
| Debye temperature of the hot limit, from the mean square frequency (K) | 917 | not calculated | nothing |

Linear expansion of S32 at 300 K, to first order (10⁻⁶/K)
| Run | Along a | Along b | Along c | Least principal value | Middle | Greatest |
| --- | --- | --- | --- | --- | --- | --- |
| Main | 5.3 | 4.2 | 4.0 | 1.4 | 5.0 | 11.1 |
| Repeated with other settings | 5.3 | 4.4 | 4.2 | 2.6 | 4.9 | 9.4 |

Against temperature
| T (K) | Volume expansion, first order (10⁻⁶/K) | Volume expansion, quasi-harmonic over volume (10⁻⁶/K) | Cp, first order (J/(g K)) | Bulk modulus, quasi-harmonic over volume (GPa) |
| --- | --- | --- | --- | --- |
| 100 | 5.2 | 4.7 | 0.125 | 198.0 |
| 200 | 12.8 | 12.2 | 0.313 | 196.2 |
| 300 | 17.5 | 17.0 | 0.433 | 193.8 |
| 400 | 20.0 | 19.8 | 0.501 | 191.2 |
| 600 | 22.4 | 23.0 | 0.569 | 185.5 |
| 900 | 23.6 | 25.6 | 0.609 | 176.7 |

Sources of the error bar on the first-order volume expansion of S32, added in quadrature
| Source | Arithmetic | Change (10⁻⁶/K) |
| --- | --- | --- |
| supercell, mesh and strain | 16.92 − 17.48 | −0.56 |
| the two theories | 16.99 − 17.48 | −0.49 |

Limits and warnings
No bar covers anharmonicity beyond the quasi-harmonic level or the functional's error.
The potential has no spins, so magnetic order, its heat capacity and its coupling to the lattice are left out.
No separate long-range electric term is added to the phonons, so the splitting of longitudinal from transverse optical modes is missing at Γ and rough near it.
Values above room temperature assume that the phase survives.

Wall time and hardware
The relaxation and the phonons at rest, under strain and at each volume, with their tests, in the learned potential, for S32 (30 atoms in the cell): 192 s on one H100 and 20 CPU cores, both shared with up to five other calculations.
